# Thermodynamic integration for F1-1: Sr3Sn2Mo7O28

Its self-consistent runs, the preliminary ones and those for corrections included. Energies and band edges depend on the cutoff and k-points, and different programs and functionals share no zero
| Program | Functional | Cutoff (eV) | Cell | Å³/atom | k-points | Energy (eV) | Pressure (GPa) | Largest force (eV/Å) |
| --- | --- | --- | --- | --- | --- | --- | --- | --- |
| VASP | r2scan+rvv10 | 600 | Sr3Sn2Mo7O28 | 12.855 | 10 | −548.88666 | −0.079 | 0.0369 |
| VASP | r2scan+rvv10 | 600 | Sr6Sn4Mo14O56 | 17.306 | 4 | −1077.03595 | 2.059 | 7.8931 |
| VASP | r2scan+rvv10 | 600 | Sr6Sn4Mo14O56 | 13.847 | 4 | −1081.56291 | −0.842 | 5.6437 |
| VASP | r2scan+rvv10 | 600 | Sr3Sn2Mo7O28 | 18.003 | 7 | −531.58914 | −0.002 | 7.6134 |
| VASP | r2scan+rvv10 | 600 | Sr6Sn4Mo14O56 | 12.926 | 3 | −1094.86806 | 0.077 | 2.7209 |
| VASP | r2scan+rvv10 | 600 | Sr6Sn4Mo14O56 | 19.633 | 4 | −1052.23663 | −1.084 | 12.6007 |
| VASP | r2scan+rvv10 | 600 | Sr6Sn4Mo14O56 | 20.507 | 4 | −1061.74178 | −0.601 | 7.3739 |
| VASP | r2scan+rvv10 | 600 | Sr3Sn2Mo7O28 | 13.488 | 7 | −541.96505 | 0.160 | 6.9415 |
| VASP | r2scan+rvv10 | 600 | Sr6Sn4Mo14O56 | 13.190 | 3 | −1085.28885 | −0.290 | 4.8706 |
| VASP | r2scan+rvv10 | 600 | Sr6Sn4Mo14O56 | 17.615 | 4 | −1064.95777 | −1.491 | 9.2552 |
| VASP | r2scan+rvv10 | 600 | Sr6Sn4Mo14O56 | 13.305 | 4 | −1089.29889 | −2.923 | 3.7545 |
| VASP | r2scan+rvv10 | 600 | Sr3Sn2Mo7O28 | 13.209 | 7 | −545.62403 | −1.729 | 2.7913 |
| VASP | r2scan+rvv10 | 600 | Sr6Sn4Mo14O56 | 13.021 | 3 | −1090.19785 | −1.236 | 6.9294 |
| VASP | r2scan+rvv10 | 600 | Sr6Sn4Mo14O56 | 23.247 | 4 | −1048.19847 | −1.965 | 11.2440 |
